# A search under pressure: Zr2Ti2Mn3Fe2Sn3F44

DFT here is VASP in r²SCAN+rVV10.

SnF4 at 15 GPa, as DFT relaxed it:
Pnna; a 4.821, b 6.492, c 6.145, α 90.0, β 90.0, γ 90.0
Sn 4d 0.849 0.750 0.750
F 8e 0.482 0.461 0.207
F 8e 0.811 0.206 0.047
Sn has 8 F at 2.00–2.12 Å.

VASP's OSZICAR for SnF4 at 15 GPa, and the stress from its OUTCAR, to which the script adds a correction for the finite basis (the Pulay stress):
       N       E                     dE             d eps       ncg     rms          rms(c)
DAV:   1    -0.193875330566E+03   -0.19388E+03   -0.33969E+00 11716   0.752E+01    0.373E+00
DAV:   2    -0.193760080664E+03    0.11525E+00   -0.68194E-01 11732   0.265E+01    0.165E+00
DAV:   3    -0.193758890148E+03    0.11905E-02   -0.17418E-01 11772   0.108E+01    0.134E+00
DAV:   4    -0.193765792980E+03   -0.69028E-02   -0.53528E-02 11772   0.147E+00    0.180E+00
DAV:   5    -0.193762659120E+03    0.31339E-02   -0.11504E-02 11556   0.264E+00    0.108E+00
DAV:   6    -0.193763168636E+03   -0.50952E-03   -0.80132E-04 10996   0.539E-01    0.743E-01
DAV:   7    -0.193763089476E+03    0.79160E-04   -0.60860E-04 10860   0.915E-01    0.551E-01
DAV:   8    -0.193763131774E+03   -0.42298E-04   -0.73807E-05  6548   0.117E-01    0.487E-01
DAV:   9    -0.193763170536E+03   -0.38763E-04   -0.51553E-05  8364   0.695E-02    0.363E-01
DAV:  10    -0.193763248156E+03   -0.77620E-04   -0.38905E-05  6812   0.360E-01    0.154E-01
DAV:  11    -0.193763261858E+03   -0.13702E-04   -0.63600E-05  7820   0.102E-01    0.126E-01
DAV:  12    -0.193763279113E+03   -0.17255E-04   -0.89303E-06  4972   0.569E-02    0.993E-02
DAV:  13    -0.193763326510E+03   -0.47397E-04   -0.61955E-06  5412   0.150E-01    0.245E-02
DAV:  14    -0.193763334954E+03   -0.84438E-05   -0.19498E-05  5028   0.513E-02    0.136E-02
DAV:  15    -0.193763335316E+03   -0.36162E-06   -0.44539E-06  4084   0.540E-02
   1 F= -.19376334E+03 E0= -.19376334E+03  d E =-.103828E-26
  in kB     144.10861   144.00598   144.02973     0.00000     0.00000     0.00000
  external pressure =      144.05 kB  Pullay stress =        0.00 kB

FeF3 at 15 GPa, as DFT relaxed it:
R-3c; a 4.573, b 4.573, c 13.165, α 90.0, β 90.0, γ 120.0
Fe 6b 0.000 0.000 0.500
F 18e 0.677 0.000 0.250
Fe has 6 F at 1.90 Å.

VASP's OSZICAR for FeF3 at 15 GPa, and the stress from its OUTCAR, to which the script adds a correction for the finite basis (the Pulay stress):
       N       E                     dE             d eps       ncg     rms          rms(c)
DAV:   1     0.173619300738E+04    0.17362E+04   -0.40046E+04 34054   0.390E+03
DAV:   2     0.264968051991E+03   -0.14712E+04   -0.13725E+04 32086   0.135E+03
DAV:   3    -0.672999195260E+02   -0.33227E+03   -0.31033E+03 40620   0.781E+02
DAV:   4    -0.106818055673E+03   -0.39518E+02   -0.38314E+02 42288   0.264E+02
DAV:   5    -0.110081545853E+03   -0.32635E+01   -0.32359E+01 42240   0.650E+01
DAV:   6    -0.110386192922E+03   -0.30465E+00   -0.30323E+00 41488   0.213E+01    0.270E+01
DAV:   7    -0.721639735938E+02    0.38222E+02   -0.29134E+01 37320   0.177E+02    0.166E+01
DAV:   8    -0.675940938266E+02    0.45699E+01   -0.22788E+01 42400   0.166E+02    0.104E+01
DAV:   9    -0.677611527431E+02   -0.16706E+00   -0.20499E+00 42260   0.328E+01    0.118E+01
DAV:  10    -0.677657490335E+02   -0.45963E-02   -0.68314E-02 41392   0.298E+00    0.125E+01
DAV:  11    -0.675203651346E+02    0.24538E+00   -0.93803E-01 31608   0.232E+01    0.617E+00
DAV:  12    -0.675464060710E+02   -0.26041E-01   -0.14884E-01 41552   0.118E+01    0.457E+00
DAV:  13    -0.675616991663E+02   -0.15293E-01   -0.12366E-02 37988   0.177E+00    0.361E+00
DAV:  14    -0.675683601635E+02   -0.66610E-02   -0.36910E-03 41056   0.113E+00    0.280E+00
DAV:  15    -0.675707442147E+02   -0.23841E-02   -0.63779E-03 38974   0.514E+00    0.159E+00
DAV:  16    -0.675721795639E+02   -0.14353E-02   -0.23583E-03 41400   0.166E+00    0.127E+00
DAV:  17    -0.675723770140E+02   -0.19745E-03   -0.12548E-04 41798   0.134E-01    0.117E+00
DAV:  18    -0.675727556577E+02   -0.37864E-03   -0.51885E-04 42000   0.124E+00    0.731E-01
DAV:  19    -0.675731399851E+02   -0.38433E-03   -0.38101E-04 40944   0.501E-01    0.309E-01
DAV:  20    -0.675731839938E+02   -0.44009E-04   -0.52564E-05 36928   0.129E-01    0.128E-01
DAV:  21    -0.675732051214E+02   -0.21128E-04   -0.20015E-05 21238   0.441E-02    0.940E-02
DAV:  22    -0.675731981997E+02    0.69217E-05   -0.29826E-05 34144   0.660E-02    0.554E-03
DAV:  23    -0.675731797714E+02    0.18428E-04   -0.50565E-06 18412   0.101E-01    0.390E-02
DAV:  24    -0.675731893059E+02   -0.95345E-05   -0.96163E-07 16960   0.648E-02    0.918E-03
DAV:  25    -0.675731918278E+02   -0.25219E-05   -0.21150E-06 18168   0.218E-02    0.800E-03
DAV:  26    -0.675731915272E+02    0.30060E-06   -0.36731E-07 16952   0.189E-02
   1 F= -.67573192E+02 E0= -.67573192E+02  d E =-.514539E-29  mag=    10.0000
  in kB     129.13247   129.13247   128.57698     0.00000    -0.00000     0.00000
  external pressure =      128.95 kB  Pullay stress =        0.00 kB

MnF3 at 15 GPa, as DFT relaxed it:
C2/c; a 8.017, b 4.476, c 5.277, α 90.0, β 123.2, γ 90.0
Mn 4d 0.750 0.750 0.500
F 4e 0.500 0.066 0.750
F 8f 0.663 0.574 0.756
Mn has 6 F at 1.80–1.99 Å.

VASP's OSZICAR for MnF3 at 15 GPa, and the stress from its OUTCAR, to which the script adds a correction for the finite basis (the Pulay stress):
       N       E                     dE             d eps       ncg     rms          rms(c)
DAV:   1     0.138955112991E+04    0.13896E+04   -0.45027E+04 29537   0.274E+03
DAV:   2     0.731297468112E+02   -0.13164E+04   -0.12336E+04 27841   0.125E+03
DAV:   3    -0.102178069596E+03   -0.17531E+03   -0.16355E+03 35574   0.462E+02
DAV:   4    -0.110935524113E+03   -0.87575E+01   -0.85135E+01 35726   0.118E+02
DAV:   5    -0.111234337918E+03   -0.29881E+00   -0.29175E+00 33016   0.173E+01
DAV:   6    -0.111256166897E+03   -0.21829E-01   -0.21596E-01 34968   0.508E+00    0.224E+01
DAV:   7    -0.742965061019E+02    0.36960E+02   -0.24265E+01 30912   0.115E+02    0.127E+01
DAV:   8    -0.713156658303E+02    0.29808E+01   -0.14606E+01 34328   0.912E+01    0.613E+00
DAV:   9    -0.713965821908E+02   -0.80916E-01   -0.78533E-01 33608   0.240E+01    0.413E+00
DAV:  10    -0.712969154343E+02    0.99667E-01   -0.72796E-01 31096   0.129E+01    0.193E+00
DAV:  11    -0.713264823035E+02   -0.29567E-01   -0.56746E-02 34104   0.599E+00    0.776E-01
DAV:  12    -0.713315388711E+02   -0.50566E-02   -0.14356E-02 32824   0.316E+00    0.273E-01
DAV:  13    -0.713329091337E+02   -0.13703E-02   -0.27726E-03 32160   0.169E+00    0.133E-01
DAV:  14    -0.713333509278E+02   -0.44179E-03   -0.10189E-03 32976   0.118E+00    0.814E-02
DAV:  15    -0.713333861406E+02   -0.35213E-04   -0.16529E-04 34056   0.243E-01    0.409E-02
DAV:  16    -0.713333875088E+02   -0.13682E-05   -0.64416E-05 33504   0.226E-01    0.127E-02
DAV:  17    -0.713333816749E+02    0.58339E-05   -0.40559E-06 14992   0.864E-02    0.907E-03
DAV:  18    -0.713333890616E+02   -0.73867E-05   -0.11228E-06 13712   0.594E-02    0.442E-03
DAV:  19    -0.713333918995E+02   -0.28379E-05   -0.23587E-06 13672   0.312E-02    0.123E-03
DAV:  20    -0.713333912492E+02    0.65023E-06   -0.11321E-06 13720   0.359E-02
   1 F= -.71333391E+02 E0= -.71333391E+02  d E =-.144344E-12  mag=     8.0000
  in kB     135.84104   136.86317   136.41287     0.00000    -0.00000     0.43303
  external pressure =      136.37 kB  Pullay stress =        0.00 kB

MnF4 at 15 GPa, as DFT relaxed it:
Fdd2; a 8.316, b 8.883, c 5.023, α 90.0, β 90.0, γ 90.0
Mn 8a 0.250 0.250 0.920
F 16b 0.626 0.168 0.646
F 16b 0.878 0.085 0.395
Mn has 6 F at 1.70–1.87 Å.

VASP's OSZICAR for MnF4 at 15 GPa, and the stress from its OUTCAR, to which the script adds a correction for the finite basis (the Pulay stress):
       N       E                     dE             d eps       ncg     rms          rms(c)
DAV:   1     0.170386419024E+04    0.17039E+04   -0.53787E+04 21500   0.273E+03
DAV:   2     0.103246340966E+03   -0.16006E+04   -0.14967E+04 19336   0.127E+03
DAV:   3    -0.123646834607E+03   -0.22689E+03   -0.21083E+03 25020   0.476E+02
DAV:   4    -0.135379873899E+03   -0.11733E+02   -0.11534E+02 25368   0.133E+02
DAV:   5    -0.135718224534E+03   -0.33835E+00   -0.33481E+00 23168   0.179E+01
DAV:   6    -0.135741953416E+03   -0.23729E-01   -0.23638E-01 25128   0.532E+00    0.306E+01
DAV:   7    -0.836744301443E+02    0.52068E+02   -0.31282E+01 22472   0.138E+02    0.147E+01
DAV:   8    -0.812046765102E+02    0.24698E+01   -0.22403E+01 24272   0.143E+02    0.136E+01
DAV:   9    -0.803572738182E+02    0.84740E+00   -0.53071E+00 22656   0.131E+02    0.535E+00
DAV:  10    -0.800014469706E+02    0.35583E+00   -0.71049E-01 24944   0.224E+01    0.289E+00
DAV:  11    -0.800891164421E+02   -0.87669E-01   -0.42438E-01 23760   0.199E+01    0.260E+00
DAV:  12    -0.800467840208E+02    0.42332E-01   -0.12678E-01 23608   0.163E+01    0.674E-01
DAV:  13    -0.800439883170E+02    0.27957E-02   -0.36449E-02 24696   0.529E+00    0.325E-01
DAV:  14    -0.800452246320E+02   -0.12363E-02   -0.22732E-03 24470   0.771E-01    0.277E-01
DAV:  15    -0.800448240362E+02    0.40060E-03   -0.11293E-03 22760   0.871E-01    0.127E-01
DAV:  16    -0.800446221611E+02    0.20188E-03   -0.40011E-04 24552   0.884E-01    0.159E-02
DAV:  17    -0.800446375723E+02   -0.15411E-04   -0.85980E-05 24208   0.193E-01    0.274E-02
DAV:  18    -0.800446299581E+02    0.76142E-05   -0.44074E-06 10152   0.127E-01    0.113E-02
DAV:  19    -0.800446286794E+02    0.12787E-05   -0.10438E-05 12768   0.828E-02
   1 F= -.80044629E+02 E0= -.80044629E+02  d E =-.508885E-56  mag=     6.0000
  in kB     136.82228   136.94007   136.68477     0.00000     0.00000     0.00000
  external pressure =      136.82 kB  Pullay stress =        0.00 kB

TiF4 at 15 GPa, as DFT relaxed it:
P212121; a 4.468, b 5.141, c 8.493, α 90.0, β 90.0, γ 90.0
Ti 4a 0.213 0.419 0.127
F 4a 0.851 0.364 0.001
F 4a 0.852 0.861 0.007
F 4a 0.014 0.130 0.746
F 4a 0.511 0.371 0.756
Ti has 6 F at 1.72–2.00 Å.

VASP's OSZICAR for TiF4 at 15 GPa, and the stress from its OUTCAR, to which the script adds a correction for the finite basis (the Pulay stress):
       N       E                     dE             d eps       ncg     rms          rms(c)
DAV:   1    -0.179273809911E+03   -0.17927E+03   -0.46722E+00  6984   0.595E+01    0.100E+01
DAV:   2    -0.176316596552E+03    0.29572E+01   -0.48772E+00  7000   0.458E+01    0.310E+00
DAV:   3    -0.176250730344E+03    0.65866E-01   -0.54080E-01  7248   0.108E+01    0.117E+00
DAV:   4    -0.176248359369E+03    0.23710E-02   -0.33502E-01  6768   0.566E+00    0.875E-01
DAV:   5    -0.176235155566E+03    0.13204E-01   -0.10887E-01  6560   0.364E+00    0.359E-01
DAV:   6    -0.176234919723E+03    0.23584E-03   -0.41454E-03  6808   0.721E-01    0.190E-01
DAV:   7    -0.176234188438E+03    0.73129E-03   -0.33988E-03  6520   0.613E-01    0.245E-02
DAV:   8    -0.176234197627E+03   -0.91890E-05   -0.18374E-04  6872   0.121E-01    0.127E-02
DAV:   9    -0.176234199759E+03   -0.21325E-05   -0.45062E-06  2712   0.529E-02
   1 F= -.17623420E+03 E0= -.17623420E+03  d E =-.603734E-14
  in kB     140.59064   140.90855   140.68033     0.00000     0.00000     0.00000
  external pressure =      140.73 kB  Pullay stress =        0.00 kB

ZrF4 at 15 GPa, as DFT relaxed it:
P-421c; a 4.510, b 4.510, c 4.798, α 90.0, β 90.0, γ 90.0
Zr 2b 0.000 0.000 0.500
F 8e 0.240 0.343 0.337
Zr has 8 F at 2.04–2.12 Å.

VASP's OSZICAR for ZrF4 at 15 GPa, and the stress from its OUTCAR, to which the script adds a correction for the finite basis (the Pulay stress):
       N       E                     dE             d eps       ncg     rms          rms(c)
DAV:   1    -0.111346511541E+03   -0.11135E+03   -0.29168E+00  2944   0.127E+01    0.225E+00
DAV:   2    -0.111196061770E+03    0.15045E+00   -0.30145E-01  4016   0.652E+00    0.756E-01
DAV:   3    -0.111187266307E+03    0.87955E-02   -0.46890E-02  3200   0.120E+00    0.393E-01
DAV:   4    -0.111186671178E+03    0.59513E-03   -0.12078E-02  3760   0.107E+00    0.115E-01
DAV:   5    -0.111186624266E+03    0.46913E-04   -0.22349E-03  3744   0.473E-01    0.101E-01
DAV:   6    -0.111186445496E+03    0.17877E-03   -0.46613E-04  3744   0.265E-01    0.117E-02
DAV:   7    -0.111186444097E+03    0.13997E-05   -0.28946E-05  3424   0.379E-02
   1 F= -.11118644E+03 E0= -.11118644E+03  d E =-.727143E-37
  in kB     141.12734   141.12734   141.80606     0.00000     0.00000     0.00000
  external pressure =      141.35 kB  Pullay stress =        0.00 kB
